# Tests for magnetic moments: FrMnCl3

The nominal charges in FrMnCl3 are Fr +1, Mn +2 and Cl -1.

Our DFT code, spin-polarised r²SCAN+U with U in eV of Mn 3.03, polymorph S1 (state S2), seeded moments: free atoms (some lines and columns)
Crystal: 60 atoms, lattice volume = 1969.188 Å³
Starting moments: Σ|m| = 60 μB on 12 of 60 sites
SCF iter   1: F=-262563.679276 eV  dr2=1.57e2  M=60.000 μB ∫|m|=60.018 μB
SCF iter   2: F=-262629.910525 eV  dr2=4.63e1  M=60.000 μB ∫|m|=60.120 μB
SCF iter   7: F=-262649.763504 eV  dr2=4.33e-2  M=60.000 μB ∫|m|=60.311 μB
SCF iter  13: F=-262649.774895 eV  dr2=1.03e-5  M=60.000 μB ∫|m|=60.314 μB
SCF converged after 13 iterations
Magnetization: 60.0000 μB (360.0000 up, 300.0000 down)
Absolute magnetization: 60.3137 μB (∫|ρ↑−ρ↓|, with the PAW one-centre terms)
E sigma→0 (E₀):  -262649.774895 eV

Our DFT code, spin-polarised r²SCAN+U with U in eV of Mn 3.03, polymorph S1 (state S2), seeded moments: nominal charges (some lines and columns)
Crystal: 60 atoms, lattice volume = 1969.188 Å³
Starting moments: Σ|m| = 57 μB on 12 of 60 sites
SCF iter   1: dr2=1.77e2  M=59.989 μB ∫|m|=59.996 μB
SCF iter   2: dr2=4.49e1  M=60.000 μB ∫|m|=60.159 μB
SCF iter   9: dr2=3.54e-3  M=60.000 μB ∫|m|=60.325 μB
SCF iter  16: F=-262649.774896 eV  dr2=5.90e-6  M=60.000 μB ∫|m|=60.314 μB
SCF converged after 16 iterations
Magnetization: 60.0000 μB (360.0000 up, 300.0000 down)
Absolute magnetization: 60.3136 μB (∫|ρ↑−ρ↓|, with the PAW one-centre terms)
E sigma→0 (E₀):  -262649.774896 eV

Our DFT code, spin-polarised r²SCAN+U with U in eV of Mn 3.03, polymorph S1 (state S2), seeded moments: last state (some lines and columns)
Crystal: 60 atoms, lattice volume = 1969.188 Å³
Starting moments: Σ|m| = 56.88 μB on 12 of 60 sites
SCF iter   1: dr2=1.82e2  M=59.911 μB ∫|m|=59.917 μB
SCF iter   2: dr2=4.46e1  M=60.000 μB ∫|m|=60.155 μB
SCF iter   8: dr2=2.17e-2  M=60.000 μB ∫|m|=60.318 μB
SCF iter  14: F=-262649.774893 eV  dr2=1.86e-5  M=60.000 μB ∫|m|=60.314 μB
SCF converged after 14 iterations
Magnetization: 60.0000 μB (360.0000 up, 300.0000 down)
Absolute magnetization: 60.3137 μB (∫|ρ↑−ρ↓|, with the PAW one-centre terms)
E sigma→0 (E₀):  -262649.774893 eV

Our DFT code, spin-polarised r²SCAN+U with U in eV of Mn 2.74, polymorph S34, seeded moments: free atoms (some lines and columns)
Crystal: 20 atoms, lattice volume = 553.490 Å³
Starting moments: Σ|m| = 20 μB on 4 of 20 sites
SCF iter   1: F=-87530.745163 eV  dr2=4.33e1  M=20.000 μB ∫|m|=20.000 μB
SCF iter   2: F=-87546.234206 eV  dr2=1.51e1  M=20.000 μB ∫|m|=20.005 μB
SCF iter   7: F=-87552.534248 eV  dr2=1.25e-2  M=20.000 μB ∫|m|=20.022 μB
SCF iter  12: F=-87552.537764 eV  dr2=3.64e-6  M=20.000 μB ∫|m|=20.020 μB
SCF converged after 12 iterations
Magnetization: 20.0000 μB (120.0000 up, 100.0000 down)
Absolute magnetization: 20.0202 μB (∫|ρ↑−ρ↓|, with the PAW one-centre terms)
E sigma→0 (E₀):  -87552.537764 eV

Our DFT code, spin-polarised r²SCAN+U with U in eV of Mn 2.74, polymorph S34, seeded moments: nominal charges (some lines and columns)
Crystal: 20 atoms, lattice volume = 553.490 Å³
Starting moments: Σ|m| = 19 μB on 4 of 20 sites
SCF iter   1: dr2=4.68e1  M=20.000 μB ∫|m|=20.000 μB
SCF iter   2: dr2=1.49e1  M=20.000 μB ∫|m|=20.013 μB
SCF iter   8: dr2=8.02e-4  M=20.000 μB ∫|m|=20.021 μB
SCF iter  14: F=-87552.537762 eV  dr2=1.27e-5  M=20.000 μB ∫|m|=20.020 μB
SCF converged after 14 iterations
Magnetization: 20.0000 μB (120.0000 up, 100.0000 down)
Absolute magnetization: 20.0202 μB (∫|ρ↑−ρ↓|, with the PAW one-centre terms)
E sigma→0 (E₀):  -87552.537762 eV

Our DFT code, spin-polarised r²SCAN+U with U in eV of Mn 2.74, polymorph S34, seeded moments: last state (some lines and columns)
Crystal: 20 atoms, lattice volume = 553.490 Å³
Starting moments: Σ|m| = 19.08 μB on 4 of 20 sites
SCF iter   1: dr2=4.74e1  M=20.000 μB ∫|m|=20.000 μB
SCF iter   2: dr2=1.48e1  M=20.000 μB ∫|m|=20.013 μB
SCF iter   7: dr2=1.79e-3  M=20.000 μB ∫|m|=20.020 μB
SCF iter  13: F=-87552.537763 eV  dr2=7.11e-6  M=20.000 μB ∫|m|=20.020 μB
SCF converged after 13 iterations
Magnetization: 20.0000 μB (120.0000 up, 100.0000 down)
Absolute magnetization: 20.0202 μB (∫|ρ↑−ρ↓|, with the PAW one-centre terms)
E sigma→0 (E₀):  -87552.537763 eV

Our DFT code, spin-polarised r²SCAN+U with U in eV of Mn 2.74, polymorph S5, seeded moments: free atoms (some lines and columns)
Crystal: 20 atoms, lattice volume = 572.550 Å³
Starting moments: Σ|m| = 20 μB on 4 of 20 sites
SCF iter   1: F=-87528.172289 eV  dr2=4.67e1  M=20.000 μB ∫|m|=20.001 μB
SCF iter   2: F=-87546.515445 eV  dr2=1.47e1  M=20.000 μB ∫|m|=20.005 μB
SCF iter   7: F=-87552.662408 eV  dr2=1.48e-2  M=20.000 μB ∫|m|=20.037 μB
SCF iter  12: F=-87552.666849 eV  dr2=5.09e-6  M=20.000 μB ∫|m|=20.038 μB
SCF converged after 12 iterations
Magnetization: 20.0000 μB (120.0000 up, 100.0000 down)
Absolute magnetization: 20.0384 μB (∫|ρ↑−ρ↓|, with the PAW one-centre terms)
E sigma→0 (E₀):  -87552.666849 eV

Our DFT code, spin-polarised r²SCAN+U with U in eV of Mn 2.74, polymorph S5, seeded moments: nominal charges (some lines and columns)
Crystal: 20 atoms, lattice volume = 572.550 Å³
Starting moments: Σ|m| = 19 μB on 4 of 20 sites
SCF iter   1: dr2=5.13e1  M=20.000 μB ∫|m|=20.000 μB
SCF iter   2: dr2=1.44e1  M=20.000 μB ∫|m|=20.023 μB
SCF iter   8: dr2=6.14e-3  M=20.000 μB ∫|m|=20.040 μB
SCF iter  14: F=-87552.666846 eV  dr2=1.77e-5  M=20.000 μB ∫|m|=20.038 μB
SCF converged after 14 iterations
Magnetization: 20.0000 μB (120.0000 up, 100.0000 down)
Absolute magnetization: 20.0384 μB (∫|ρ↑−ρ↓|, with the PAW one-centre terms)
E sigma→0 (E₀):  -87552.666846 eV

Our DFT code, spin-polarised r²SCAN+U with U in eV of Mn 2.74, polymorph S5, seeded moments: last state (some lines and columns)
Crystal: 20 atoms, lattice volume = 572.550 Å³
Starting moments: Σ|m| = 19.03 μB on 4 of 20 sites
SCF iter   1: dr2=5.23e1  M=20.000 μB ∫|m|=20.000 μB
SCF iter   2: dr2=1.44e1  M=20.000 μB ∫|m|=20.023 μB
SCF iter   7: dr2=1.14e-2  M=20.000 μB ∫|m|=20.039 μB
SCF iter  13: F=-87552.666847 eV  dr2=9.87e-6  M=20.000 μB ∫|m|=20.038 μB
SCF converged after 13 iterations
Magnetization: 20.0000 μB (120.0000 up, 100.0000 down)
Absolute magnetization: 20.0384 μB (∫|ρ↑−ρ↓|, with the PAW one-centre terms)
E sigma→0 (E₀):  -87552.666847 eV

Our DFT code, spin-polarised r²SCAN+U with U in eV of Mn 2.93, polymorph S15, seeded moments: free atoms (some lines and columns)
Crystal: 20 atoms, lattice volume = 626.222 Å³
Starting moments: Σ|m| = 20 μB on 4 of 20 sites
SCF iter   1: F=-87525.318530 eV  dr2=4.85e1  M=20.000 μB ∫|m|=20.004 μB
SCF iter   2: F=-87543.348871 eV  dr2=1.65e1  M=20.000 μB ∫|m|=20.035 μB
SCF iter   7: F=-87550.459412 eV  dr2=1.44e-2  M=20.000 μB ∫|m|=20.103 μB
SCF iter  12: F=-87550.463501 eV  dr2=6.81e-6  M=20.000 μB ∫|m|=20.103 μB
SCF converged after 12 iterations
Magnetization: 20.0000 μB (120.0000 up, 100.0000 down)
Absolute magnetization: 20.1030 μB (∫|ρ↑−ρ↓|, with the PAW one-centre terms)
E sigma→0 (E₀):  -87550.463501 eV

Our DFT code, spin-polarised r²SCAN+U with U in eV of Mn 2.93, polymorph S15, seeded moments: nominal charges (some lines and columns)
Crystal: 20 atoms, lattice volume = 626.222 Å³
Starting moments: Σ|m| = 19 μB on 4 of 20 sites
SCF iter   1: dr2=5.29e1  M=20.000 μB ∫|m|=20.001 μB
SCF iter   2: dr2=1.62e1  M=20.000 μB ∫|m|=20.043 μB
SCF iter   8: dr2=2.98e-3  M=20.000 μB ∫|m|=20.109 μB
SCF iter  15: F=-87550.463502 eV  dr2=3.99e-6  M=20.000 μB ∫|m|=20.103 μB
SCF converged after 15 iterations
Magnetization: 20.0000 μB (120.0000 up, 100.0000 down)
Absolute magnetization: 20.1031 μB (∫|ρ↑−ρ↓|, with the PAW one-centre terms)
E sigma→0 (E₀):  -87550.463502 eV

Our DFT code, spin-polarised r²SCAN+U with U in eV of Mn 2.93, polymorph S15, seeded moments: last state (some lines and columns)
Crystal: 20 atoms, lattice volume = 626.222 Å³
Starting moments: Σ|m| = 19.01 μB on 4 of 20 sites
SCF iter   1: dr2=5.37e1  M=20.000 μB ∫|m|=20.001 μB
SCF iter   2: dr2=1.61e1  M=20.000 μB ∫|m|=20.042 μB
SCF iter   8: dr2=3.06e-3  M=20.000 μB ∫|m|=20.104 μB
SCF iter  14: F=-87550.463502 eV  dr2=1.21e-6  M=20.000 μB ∫|m|=20.103 μB
SCF converged after 14 iterations
Magnetization: 20.0000 μB (120.0000 up, 100.0000 down)
Absolute magnetization: 20.1031 μB (∫|ρ↑−ρ↓|, with the PAW one-centre terms)
E sigma→0 (E₀):  -87550.463502 eV

Our DFT code, spin-polarised r²SCAN+U with U in eV of Mn 2.92, polymorph S19, seeded moments: free atoms (some lines and columns)
Crystal: 20 atoms, lattice volume = 653.212 Å³
Starting moments: Σ|m| = 20 μB on 4 of 20 sites
SCF iter   1: F=-87525.437344 eV  dr2=4.93e1  M=20.000 μB ∫|m|=20.005 μB
SCF iter   2: F=-87542.957957 eV  dr2=1.75e1  M=20.000 μB ∫|m|=20.037 μB
SCF iter   7: F=-87550.632574 eV  dr2=1.55e-2  M=20.000 μB ∫|m|=20.108 μB
SCF iter  12: F=-87550.636581 eV  dr2=1.13e-5  M=20.000 μB ∫|m|=20.109 μB
SCF converged after 12 iterations
Magnetization: 20.0000 μB (120.0000 up, 100.0000 down)
Absolute magnetization: 20.1089 μB (∫|ρ↑−ρ↓|, with the PAW one-centre terms)
E sigma→0 (E₀):  -87550.636581 eV

Our DFT code, spin-polarised r²SCAN+U with U in eV of Mn 2.92, polymorph S19, seeded moments: nominal charges (some lines and columns)
Crystal: 20 atoms, lattice volume = 653.212 Å³
Starting moments: Σ|m| = 19 μB on 4 of 20 sites
SCF iter   1: dr2=5.31e1  M=20.000 μB ∫|m|=20.002 μB
SCF iter   2: dr2=1.73e1  M=20.000 μB ∫|m|=20.044 μB
SCF iter   8: dr2=2.97e-3  M=20.000 μB ∫|m|=20.115 μB
SCF iter  15: F=-87550.636582 eV  dr2=5.56e-6  M=20.000 μB ∫|m|=20.109 μB
SCF converged after 15 iterations
Magnetization: 20.0000 μB (120.0000 up, 100.0000 down)
Absolute magnetization: 20.1090 μB (∫|ρ↑−ρ↓|, with the PAW one-centre terms)
E sigma→0 (E₀):  -87550.636582 eV

Our DFT code, spin-polarised r²SCAN+U with U in eV of Mn 2.92, polymorph S19, seeded moments: last state (some lines and columns)
Crystal: 20 atoms, lattice volume = 653.212 Å³
Starting moments: Σ|m| = 19.01 μB on 4 of 20 sites
SCF iter   1: dr2=5.38e1  M=20.000 μB ∫|m|=20.002 μB
SCF iter   2: dr2=1.73e1  M=20.000 μB ∫|m|=20.042 μB
SCF iter   8: dr2=3.04e-3  M=20.000 μB ∫|m|=20.110 μB
SCF iter  14: F=-87550.636583 eV  dr2=2.41e-6  M=20.000 μB ∫|m|=20.109 μB
SCF converged after 14 iterations
Magnetization: 20.0000 μB (120.0000 up, 100.0000 down)
Absolute magnetization: 20.1090 μB (∫|ρ↑−ρ↓|, with the PAW one-centre terms)
E sigma→0 (E₀):  -87550.636583 eV

Our DFT code, spin-polarised r²SCAN+U with U in eV of Mn 2.99, polymorph S20, seeded moments: free atoms (some lines and columns)
Crystal: 15 atoms, lattice volume = 478.054 Å³
Starting moments: Σ|m| = 15 μB on 3 of 15 sites
SCF iter   1: F=-65641.625737 eV  dr2=3.85e1  M=15.000 μB ∫|m|=15.002 μB
SCF iter   2: F=-65657.402658 eV  dr2=1.17e1  M=15.000 μB ∫|m|=15.025 μB
SCF iter   7: F=-65662.448041 eV  dr2=1.12e-2  M=15.000 μB ∫|m|=15.071 μB
SCF iter  12: F=-65662.451426 eV  dr2=7.11e-6  M=15.000 μB ∫|m|=15.072 μB
SCF converged after 12 iterations
Magnetization: 15.0000 μB (90.0000 up, 75.0000 down)
Absolute magnetization: 15.0719 μB (∫|ρ↑−ρ↓|, with the PAW one-centre terms)
E sigma→0 (E₀):  -65662.451426 eV

Our DFT code, spin-polarised r²SCAN+U with U in eV of Mn 2.99, polymorph S20, seeded moments: nominal charges (some lines and columns)
Crystal: 15 atoms, lattice volume = 478.054 Å³
Starting moments: Σ|m| = 14.25 μB on 3 of 15 sites
SCF iter   1: dr2=4.29e1  M=15.000 μB ∫|m|=15.001 μB
SCF iter   2: dr2=1.14e1  M=15.000 μB ∫|m|=15.036 μB
SCF iter   7: dr2=4.12e-3  M=15.000 μB ∫|m|=15.073 μB
SCF iter  13: F=-65662.451425 eV  dr2=9.19e-6  M=15.000 μB ∫|m|=15.072 μB
SCF converged after 13 iterations
Magnetization: 15.0000 μB (90.0000 up, 75.0000 down)
Absolute magnetization: 15.0719 μB (∫|ρ↑−ρ↓|, with the PAW one-centre terms)
E sigma→0 (E₀):  -65662.451425 eV

Our DFT code, spin-polarised r²SCAN+U with U in eV of Mn 2.99, polymorph S20, seeded moments: last state (some lines and columns)
Crystal: 15 atoms, lattice volume = 478.054 Å³
Starting moments: Σ|m| = 14.23 μB on 3 of 15 sites
SCF iter   1: dr2=4.38e1  M=15.000 μB ∫|m|=15.001 μB
SCF iter   2: dr2=1.13e1  M=15.000 μB ∫|m|=15.036 μB
SCF iter   8: dr2=4.58e-3  M=15.000 μB ∫|m|=15.073 μB
SCF iter  14: F=-65662.451427 eV  dr2=4.27e-6  M=15.000 μB ∫|m|=15.072 μB
SCF converged after 14 iterations
Magnetization: 15.0000 μB (90.0000 up, 75.0000 down)
Absolute magnetization: 15.0718 μB (∫|ρ↑−ρ↓|, with the PAW one-centre terms)
E sigma→0 (E₀):  -65662.451427 eV

Our DFT code, spin-polarised r²SCAN+U with U in eV of Mn 2.95, polymorph S24 (state S18), seeded moments: free atoms (some lines and columns)
Crystal: 15 atoms, lattice volume = 485.241 Å³
Starting moments: Σ|m| = 15 μB on 3 of 15 sites
SCF iter   1: F=-65643.358689 eV  dr2=3.75e1  M=15.000 μB ∫|m|=15.004 μB
SCF iter   2: F=-65658.003685 eV  dr2=1.20e1  M=15.000 μB ∫|m|=15.030 μB
SCF iter   7: F=-65663.118445 eV  dr2=1.06e-2  M=15.000 μB ∫|m|=15.082 μB
SCF iter  12: F=-65663.121320 eV  dr2=8.29e-6  M=15.000 μB ∫|m|=15.081 μB
SCF converged after 12 iterations
Magnetization: 15.0000 μB (90.0000 up, 75.0000 down)
Absolute magnetization: 15.0814 μB (∫|ρ↑−ρ↓|, with the PAW one-centre terms)
E sigma→0 (E₀):  -65663.121320 eV

Our DFT code, spin-polarised r²SCAN+U with U in eV of Mn 2.95, polymorph S24 (state S18), seeded moments: nominal charges (some lines and columns)
Crystal: 15 atoms, lattice volume = 485.241 Å³
Starting moments: Σ|m| = 14.25 μB on 3 of 15 sites
SCF iter   1: dr2=4.13e1  M=15.000 μB ∫|m|=15.002 μB
SCF iter   2: dr2=1.17e1  M=15.000 μB ∫|m|=15.038 μB
SCF iter   8: dr2=2.06e-3  M=15.000 μB ∫|m|=15.086 μB
SCF iter  15: F=-65663.121321 eV  dr2=3.81e-6  M=15.000 μB ∫|m|=15.081 μB
SCF converged after 15 iterations
Magnetization: 15.0000 μB (90.0000 up, 75.0000 down)
Absolute magnetization: 15.0815 μB (∫|ρ↑−ρ↓|, with the PAW one-centre terms)
E sigma→0 (E₀):  -65663.121321 eV

Our DFT code, spin-polarised r²SCAN+U with U in eV of Mn 2.95, polymorph S24 (state S18), seeded moments: last state (some lines and columns)
Crystal: 15 atoms, lattice volume = 485.241 Å³
Starting moments: Σ|m| = 14.24 μB on 3 of 15 sites
SCF iter   1: dr2=4.20e1  M=15.000 μB ∫|m|=15.001 μB
SCF iter   2: dr2=1.17e1  M=15.000 μB ∫|m|=15.037 μB
SCF iter   7: dr2=4.26e-3  M=15.000 μB ∫|m|=15.081 μB
SCF iter  13: F=-65663.121321 eV  dr2=2.19e-6  M=15.000 μB ∫|m|=15.081 μB
SCF converged after 13 iterations
Magnetization: 15.0000 μB (90.0000 up, 75.0000 down)
Absolute magnetization: 15.0815 μB (∫|ρ↑−ρ↓|, with the PAW one-centre terms)
E sigma→0 (E₀):  -65663.121321 eV

Our DFT code, spin-polarised r²SCAN+U with U in eV of Mn 3.02, polymorph S3, seeded moments: free atoms (some lines and columns)
Crystal: 15 atoms, lattice volume = 468.959 Å³
Starting moments: Σ|m| = 15 μB on 3 of 15 sites
SCF iter   1: F=-65640.712172 eV  dr2=3.99e1  M=15.000 μB ∫|m|=15.002 μB
SCF iter   2: F=-65656.979029 eV  dr2=1.24e1  M=15.000 μB ∫|m|=15.015 μB
SCF iter   7: F=-65662.203662 eV  dr2=1.55e-2  M=15.000 μB ∫|m|=15.048 μB
SCF iter  12: F=-65662.207861 eV  dr2=9.95e-6  M=15.000 μB ∫|m|=15.049 μB
SCF converged after 12 iterations
Magnetization: 15.0000 μB (90.0000 up, 75.0000 down)
Absolute magnetization: 15.0489 μB (∫|ρ↑−ρ↓|, with the PAW one-centre terms)
E sigma→0 (E₀):  -65662.207861 eV

Our DFT code, spin-polarised r²SCAN+U with U in eV of Mn 3.02, polymorph S3, seeded moments: nominal charges (some lines and columns)
Crystal: 15 atoms, lattice volume = 468.959 Å³
Starting moments: Σ|m| = 14.25 μB on 3 of 15 sites
SCF iter   1: dr2=4.46e1  M=15.000 μB ∫|m|=15.001 μB
SCF iter   2: dr2=1.20e1  M=15.000 μB ∫|m|=15.026 μB
SCF iter   8: dr2=7.28e-3  M=15.000 μB ∫|m|=15.051 μB
SCF iter  15: F=-65662.207861 eV  dr2=4.54e-6  M=15.000 μB ∫|m|=15.049 μB
SCF converged after 15 iterations
Magnetization: 15.0000 μB (90.0000 up, 75.0000 down)
Absolute magnetization: 15.0488 μB (∫|ρ↑−ρ↓|, with the PAW one-centre terms)
E sigma→0 (E₀):  -65662.207861 eV

Our DFT code, spin-polarised r²SCAN+U with U in eV of Mn 3.02, polymorph S3, seeded moments: last state (some lines and columns)
Crystal: 15 atoms, lattice volume = 468.959 Å³
Starting moments: Σ|m| = 14.23 μB on 3 of 15 sites
SCF iter   1: dr2=4.56e1  M=15.000 μB ∫|m|=15.000 μB
SCF iter   2: dr2=1.20e1  M=15.000 μB ∫|m|=15.026 μB
SCF iter   8: dr2=6.44e-3  M=15.000 μB ∫|m|=15.050 μB
SCF iter  14: F=-65662.207861 eV  dr2=3.93e-6  M=15.000 μB ∫|m|=15.049 μB
SCF converged after 14 iterations
Magnetization: 15.0000 μB (90.0000 up, 75.0000 down)
Absolute magnetization: 15.0489 μB (∫|ρ↑−ρ↓|, with the PAW one-centre terms)
E sigma→0 (E₀):  -65662.207861 eV

Our DFT code, spin-polarised r²SCAN+U with U in eV of Mn 3.12, polymorph S33 (state S152), seeded moments: free atoms (some lines and columns)
Crystal: 20 atoms, lattice volume = 618.657 Å³
Starting moments: Σ|m| = 20 μB on 4 of 20 sites
SCF iter   1: F=-87522.471025 eV  dr2=5.19e1  M=20.000 μB ∫|m|=20.015 μB
SCF iter   2: F=-87544.744083 eV  dr2=1.47e1  M=20.000 μB ∫|m|=20.099 μB
SCF iter   7: F=-87550.774392 eV  dr2=3.45e-2  M=20.000 μB ∫|m|=20.205 μB
SCF iter  12: F=-87550.785823 eV  dr2=6.15e-6  M=20.000 μB ∫|m|=20.207 μB
SCF converged after 12 iterations
Magnetization: 20.0000 μB (120.0000 up, 100.0000 down)
Absolute magnetization: 20.2051 μB (∫|ρ↑−ρ↓|, with the PAW one-centre terms)
E sigma→0 (E₀):  -87550.785823 eV

Our DFT code, spin-polarised r²SCAN+U with U in eV of Mn 3.12, polymorph S33 (state S152), seeded moments: nominal charges (some lines and columns)
Crystal: 20 atoms, lattice volume = 618.657 Å³
Starting moments: Σ|m| = 19 μB on 4 of 20 sites
SCF iter   1: dr2=5.84e1  M=20.000 μB ∫|m|=20.006 μB
SCF iter   2: dr2=1.42e1  M=20.000 μB ∫|m|=20.098 μB
SCF iter   8: dr2=6.97e-3  M=20.000 μB ∫|m|=20.216 μB
SCF iter  15: F=-87550.785824 eV  dr2=2.87e-6  M=20.000 μB ∫|m|=20.207 μB
SCF converged after 15 iterations
Magnetization: 20.0000 μB (120.0000 up, 100.0000 down)
Absolute magnetization: 20.2055 μB (∫|ρ↑−ρ↓|, with the PAW one-centre terms)
E sigma→0 (E₀):  -87550.785824 eV

Our DFT code, spin-polarised r²SCAN+U with U in eV of Mn 3.12, polymorph S33 (state S152), seeded moments: last state (some lines and columns)
Crystal: 20 atoms, lattice volume = 618.657 Å³
Starting moments: Σ|m| = 18.92 μB on 4 of 20 sites
SCF iter   1: dr2=5.98e1  M=20.000 μB ∫|m|=20.005 μB
SCF iter   2: dr2=1.41e1  M=20.000 μB ∫|m|=20.095 μB
SCF iter   7: dr2=1.65e-2  M=20.000 μB ∫|m|=20.210 μB
SCF iter  13: F=-87550.785822 eV  dr2=1.59e-5  M=20.000 μB ∫|m|=20.207 μB
SCF converged after 13 iterations
Magnetization: 20.0000 μB (120.0000 up, 100.0000 down)
Absolute magnetization: 20.2054 μB (∫|ρ↑−ρ↓|, with the PAW one-centre terms)
E sigma→0 (E₀):  -87550.785822 eV

Our DFT code, spin-polarised r²SCAN+U with U in eV of Mn 3.02, polymorph S4, seeded moments: free atoms (some lines and columns)
Crystal: 45 atoms, lattice volume = 1508.172 Å³
Starting moments: Σ|m| = 45 μB on 9 of 45 sites
SCF iter   1: F=-196923.597009 eV  dr2=1.17e2  M=45.000 μB ∫|m|=45.012 μB
SCF iter   2: F=-196973.478452 eV  dr2=3.31e1  M=45.000 μB ∫|m|=45.094 μB
SCF iter   7: F=-196987.347654 eV  dr2=3.00e-2  M=45.000 μB ∫|m|=45.234 μB
SCF iter  13: F=-196987.357069 eV  dr2=8.07e-6  M=45.000 μB ∫|m|=45.237 μB
SCF converged after 13 iterations
Magnetization: 45.0000 μB (270.0000 up, 225.0000 down)
Absolute magnetization: 45.2371 μB (∫|ρ↑−ρ↓|, with the PAW one-centre terms)
E sigma→0 (E₀):  -196987.357069 eV

Our DFT code, spin-polarised r²SCAN+U with U in eV of Mn 3.02, polymorph S4, seeded moments: nominal charges (some lines and columns)
Crystal: 45 atoms, lattice volume = 1508.172 Å³
Starting moments: Σ|m| = 42.75 μB on 9 of 45 sites
SCF iter   1: dr2=1.32e2  M=45.000 μB ∫|m|=45.004 μB
SCF iter   2: dr2=3.20e1  M=45.000 μB ∫|m|=45.121 μB
SCF iter   8: dr2=1.52e-2  M=45.000 μB ∫|m|=45.248 μB
SCF iter  15: F=-196987.357068 eV  dr2=9.73e-6  M=45.000 μB ∫|m|=45.237 μB
SCF converged after 15 iterations
Magnetization: 45.0000 μB (270.0000 up, 225.0000 down)
Absolute magnetization: 45.2370 μB (∫|ρ↑−ρ↓|, with the PAW one-centre terms)
E sigma→0 (E₀):  -196987.357068 eV

Our DFT code, spin-polarised r²SCAN+U with U in eV of Mn 3.02, polymorph S4, seeded moments: last state (some lines and columns)
Crystal: 45 atoms, lattice volume = 1508.172 Å³
Starting moments: Σ|m| = 42.68 μB on 9 of 45 sites
SCF iter   1: dr2=1.35e2  M=45.000 μB ∫|m|=45.004 μB
SCF iter   2: dr2=3.19e1  M=45.000 μB ∫|m|=45.118 μB
SCF iter   8: dr2=1.57e-2  M=45.000 μB ∫|m|=45.241 μB
SCF iter  14: F=-196987.357068 eV  dr2=1.20e-5  M=45.000 μB ∫|m|=45.237 μB
SCF converged after 14 iterations
Magnetization: 45.0000 μB (270.0000 up, 225.0000 down)
Absolute magnetization: 45.2371 μB (∫|ρ↑−ρ↓|, with the PAW one-centre terms)
E sigma→0 (E₀):  -196987.357068 eV

Our DFT code, spin-polarised r²SCAN+U with U in eV of Mn 3.04, polymorph S6, seeded moments: free atoms (some lines and columns)
Crystal: 15 atoms, lattice volume = 498.528 Å³
Starting moments: Σ|m| = 15 μB on 3 of 15 sites
SCF iter   1: F=-65641.549167 eV  dr2=3.85e1  M=15.000 μB ∫|m|=15.004 μB
SCF iter   2: F=-65657.773134 eV  dr2=1.11e1  M=15.000 μB ∫|m|=15.031 μB
SCF iter   7: F=-65662.439716 eV  dr2=9.87e-3  M=15.000 μB ∫|m|=15.077 μB
SCF iter  13: F=-65662.443073 eV  dr2=3.76e-6  M=15.000 μB ∫|m|=15.078 μB
SCF converged after 13 iterations
Magnetization: 15.0000 μB (90.0000 up, 75.0000 down)
Absolute magnetization: 15.0783 μB (∫|ρ↑−ρ↓|, with the PAW one-centre terms)
E sigma→0 (E₀):  -65662.443073 eV

Our DFT code, spin-polarised r²SCAN+U with U in eV of Mn 3.04, polymorph S6, seeded moments: nominal charges (some lines and columns)
Crystal: 15 atoms, lattice volume = 498.528 Å³
Starting moments: Σ|m| = 14.25 μB on 3 of 15 sites
SCF iter   1: dr2=4.32e1  M=15.000 μB ∫|m|=15.001 μB
SCF iter   2: dr2=1.08e1  M=15.000 μB ∫|m|=15.039 μB
SCF iter   8: dr2=4.95e-3  M=15.000 μB ∫|m|=15.082 μB
SCF iter  15: F=-65662.443073 eV  dr2=4.75e-6  M=15.000 μB ∫|m|=15.078 μB
SCF converged after 15 iterations
Magnetization: 15.0000 μB (90.0000 up, 75.0000 down)
Absolute magnetization: 15.0783 μB (∫|ρ↑−ρ↓|, with the PAW one-centre terms)
E sigma→0 (E₀):  -65662.443073 eV

Our DFT code, spin-polarised r²SCAN+U with U in eV of Mn 3.04, polymorph S6, seeded moments: last state (some lines and columns)
Crystal: 15 atoms, lattice volume = 498.528 Å³
Starting moments: Σ|m| = 14.21 μB on 3 of 15 sites
SCF iter   1: dr2=4.42e1  M=15.000 μB ∫|m|=15.001 μB
SCF iter   2: dr2=1.07e1  M=15.000 μB ∫|m|=15.038 μB
SCF iter   8: dr2=4.86e-3  M=15.000 μB ∫|m|=15.079 μB
SCF iter  14: F=-65662.443073 eV  dr2=5.34e-6  M=15.000 μB ∫|m|=15.078 μB
SCF converged after 14 iterations
Magnetization: 15.0000 μB (90.0000 up, 75.0000 down)
Absolute magnetization: 15.0783 μB (∫|ρ↑−ρ↓|, with the PAW one-centre terms)
E sigma→0 (E₀):  -65662.443073 eV
